# Tests for magnetic moments: GeRh8Au3

GeRh8Au3 is treated as an alloy, with no charges. The cells of F2-1 and S1 are still the learned potential's, unrelaxed in DFT.

Our DFT code, spin-polarised r²SCAN, polymorph F2-1, seeded moments: parallel (some lines and columns)
Crystal: 48 atoms, lattice volume = 697.617 Å³
Starting moments: Σ|m| = 32 μB on 32 of 48 sites
SCF iter   1: F=-375952.754679 eV  dr2=4.55e3  M=17.805 μB ∫|m|=18.993 μB
SCF iter   2: F=-379880.950916 eV  dr2=6.00e2  M=14.560 μB ∫|m|=15.988 μB
SCF iter  21: F=-380464.194081 eV  dr2=6.34e-1  M=-0.194 μB ∫|m|=0.660 μB
SCF iter  41: F=-380464.727940 eV  dr2=7.45e-9  M=0.001 μB ∫|m|=0.002 μB
SCF converged after 41 iterations
Magnetization: 0.0011 μB (414.0006 up, 413.9994 down)
Absolute magnetization: 0.0022 μB (∫|ρ↑−ρ↓|, with the PAW one-centre terms)
E sigma→0 (E₀):  -380464.632676 eV

Our DFT code, spin-polarised r²SCAN, polymorph F2-1, seeded moments: opposed 1 (some lines and columns)
Crystal: 48 atoms, lattice volume = 697.617 Å³
Starting moments: Σ|m| = 32 μB on 32 of 48 sites
SCF iter   1: F=-376780.442369 eV  dr2=3.72e3  M=0.019 μB ∫|m|=13.082 μB
SCF iter   2: F=-379829.176873 eV  dr2=6.52e2  M=-0.264 μB ∫|m|=11.390 μB
SCF iter  16: F=-380464.727053 eV  dr2=3.41e-3  M=0.123 μB ∫|m|=0.498 μB
SCF iter  31: F=-380464.727940 eV  dr2=2.46e-9  M=0.000 μB ∫|m|=0.002 μB
SCF converged after 31 iterations
Magnetization: 0.0003 μB (414.0002 up, 413.9998 down)
Absolute magnetization: 0.0015 μB (∫|ρ↑−ρ↓|, with the PAW one-centre terms)
E sigma→0 (E₀):  -380464.632677 eV

Our DFT code, spin-polarised r²SCAN, polymorph F2-1, seeded moments: opposed 2 (some lines and columns)
Crystal: 48 atoms, lattice volume = 697.617 Å³
Starting moments: Σ|m| = 32 μB on 32 of 48 sites
SCF iter   1: F=-376659.744756 eV  dr2=3.84e3  M=-0.943 μB ∫|m|=14.569 μB
SCF iter   2: F=-379836.726173 eV  dr2=6.45e2  M=-0.862 μB ∫|m|=12.919 μB
SCF iter  18: F=-380464.724901 eV  dr2=8.62e-4  M=0.124 μB ∫|m|=0.628 μB
SCF iter  35: F=-380464.727940 eV  dr2=1.97e-10  M=0.000 μB ∫|m|=0.001 μB
SCF converged after 35 iterations
Magnetization: 0.0002 μB (414.0001 up, 413.9999 down)
Absolute magnetization: 0.0012 μB (∫|ρ↑−ρ↓|, with the PAW one-centre terms)
E sigma→0 (E₀):  -380464.632677 eV

Fixed total moments in r²SCAN, polymorph F2-1
M (μB a cell)  E (eV)         above M = 0 (meV a cell)
1.2            -380464.62784  4.84
2.4            -380464.61275  19.93
4.8            -380464.55116  81.52
9.6            -380464.24955  383.13
19.2           -380462.99767  1635.01

Our DFT code, spin-polarised r²SCAN, polymorph S1, seeded moments: parallel (some lines and columns)
Crystal: 48 atoms, lattice volume = 697.597 Å³
Starting moments: Σ|m| = 32 μB on 32 of 48 sites
SCF iter   1: F=-375951.518664 eV  dr2=4.55e3  M=17.809 μB ∫|m|=18.995 μB
SCF iter   2: F=-379881.209396 eV  dr2=6.00e2  M=14.562 μB ∫|m|=15.993 μB
SCF iter  20: F=-380464.683530 eV  dr2=5.09e-2  M=-0.162 μB ∫|m|=0.548 μB
SCF iter  39: F=-380464.727584 eV  dr2=4.77e-9  M=0.001 μB ∫|m|=0.002 μB
SCF converged after 39 iterations
Magnetization: 0.0014 μB (414.0007 up, 413.9993 down)
Absolute magnetization: 0.0016 μB (∫|ρ↑−ρ↓|, with the PAW one-centre terms)
E sigma→0 (E₀):  -380464.632349 eV

Our DFT code, spin-polarised r²SCAN, polymorph S1, seeded moments: opposed 1 (some lines and columns)
Crystal: 48 atoms, lattice volume = 697.597 Å³
Starting moments: Σ|m| = 32 μB on 32 of 48 sites
SCF iter   1: F=-376780.286380 eV  dr2=3.72e3  M=0.017 μB ∫|m|=13.082 μB
SCF iter   2: F=-379829.366746 eV  dr2=6.52e2  M=-0.264 μB ∫|m|=11.391 μB
SCF iter  16: F=-380464.726751 eV  dr2=3.36e-3  M=0.122 μB ∫|m|=0.489 μB
SCF iter  31: F=-380464.727584 eV  dr2=2.65e-9  M=0.000 μB ∫|m|=0.001 μB
SCF converged after 31 iterations
Magnetization: 0.0001 μB (414.0001 up, 413.9999 down)
Absolute magnetization: 0.0012 μB (∫|ρ↑−ρ↓|, with the PAW one-centre terms)
E sigma→0 (E₀):  -380464.632349 eV

Our DFT code, spin-polarised r²SCAN, polymorph S1, seeded moments: opposed 2 (some lines and columns)
Crystal: 48 atoms, lattice volume = 697.597 Å³
Starting moments: Σ|m| = 32 μB on 32 of 48 sites
SCF iter   1: F=-376848.621663 eV  dr2=3.65e3  M=-1.462 μB ∫|m|=14.278 μB
SCF iter   2: F=-379769.171364 eV  dr2=7.12e2  M=-1.371 μB ∫|m|=12.558 μB
SCF iter  18: F=-380464.725826 eV  dr2=6.62e-4  M=-0.044 μB ∫|m|=0.571 μB
SCF iter  34: F=-380464.727584 eV  dr2=4.52e-9  M=-0.000 μB ∫|m|=0.001 μB
SCF converged after 34 iterations
Magnetization: -0.0002 μB (413.9999 up, 414.0001 down)
Absolute magnetization: 0.0014 μB (∫|ρ↑−ρ↓|, with the PAW one-centre terms)
E sigma→0 (E₀):  -380464.632349 eV

Fixed total moments in r²SCAN, polymorph S1
M (μB a cell)  E (eV)         above M = 0 (meV a cell)
1.2            -380464.62749  4.86
2.4            -380464.61235  20.00
4.8            -380464.55072  81.63
9.6            -380464.24938  382.97
19.2           -380462.99747  1634.88

Our DFT code, spin-polarised r²SCAN, polymorph F2 (state F2-445), seeded moments: parallel (some lines and columns)
Crystal: 48 atoms, lattice volume = 710.676 Å³
Starting moments: Σ|m| = 32 μB on 32 of 48 sites
SCF iter   1: F=-376139.156125 eV  dr2=4.36e3  M=18.482 μB ∫|m|=19.620 μB
SCF iter   2: F=-380219.130147 eV  dr2=2.58e2  M=16.182 μB ∫|m|=17.417 μB
SCF iter  25: F=-380462.851009 eV  dr2=4.16e-6  M=0.696 μB ∫|m|=1.070 μB
SCF iter  49: F=-380462.851354 eV  dr2=6.58e-10  M=0.261 μB ∫|m|=0.489 μB
SCF converged after 49 iterations
Magnetization: 0.2614 μB (414.1307 up, 413.8693 down)
Absolute magnetization: 0.4887 μB (∫|ρ↑−ρ↓|, with the PAW one-centre terms)
E sigma→0 (E₀):  -380462.749081 eV

Our DFT code, spin-polarised r²SCAN, polymorph F2 (state F2-445), seeded moments: opposed 1 (some lines and columns)
Crystal: 48 atoms, lattice volume = 710.676 Å³
Starting moments: Σ|m| = 32 μB on 32 of 48 sites
SCF iter   1: F=-376650.429274 eV  dr2=3.85e3  M=-0.232 μB ∫|m|=13.623 μB
SCF iter   2: F=-380191.121447 eV  dr2=2.87e2  M=-0.489 μB ∫|m|=12.053 μB
SCF iter  24: F=-380462.851292 eV  dr2=2.76e-6  M=-0.412 μB ∫|m|=0.719 μB
SCF iter  46: F=-380462.851354 eV  dr2=4.95e-10  M=-0.256 μB ∫|m|=0.481 μB
SCF converged after 46 iterations
Magnetization: -0.2559 μB (413.8720 up, 414.1280 down)
Absolute magnetization: 0.4815 μB (∫|ρ↑−ρ↓|, with the PAW one-centre terms)
E sigma→0 (E₀):  -380462.749062 eV

Our DFT code, spin-polarised r²SCAN, polymorph F2 (state F2-445), seeded moments: opposed 2 (some lines and columns)
Crystal: 48 atoms, lattice volume = 710.676 Å³
Starting moments: Σ|m| = 32 μB on 32 of 48 sites
SCF iter   1: F=-376534.755088 eV  dr2=3.97e3  M=-0.474 μB ∫|m|=14.360 μB
SCF iter   2: F=-380193.893518 eV  dr2=2.84e2  M=0.081 μB ∫|m|=12.724 μB
SCF iter  22: F=-380462.851154 eV  dr2=7.93e-6  M=0.590 μB ∫|m|=0.907 μB
SCF iter  43: F=-380462.851354 eV  dr2=3.64e-9  M=0.259 μB ∫|m|=0.488 μB
SCF converged after 43 iterations
Magnetization: 0.2591 μB (414.1295 up, 413.8705 down)
Absolute magnetization: 0.4881 μB (∫|ρ↑−ρ↓|, with the PAW one-centre terms)
E sigma→0 (E₀):  -380462.749077 eV

Our DFT code, spin-polarised r²SCAN, polymorph F2 (state F2-445), seeded moments: after the fixed-moment scan (some lines and columns)
Crystal: 48 atoms, lattice volume = 710.676 Å³
Starting moments: Σ|m| = 0.31 μB on 2 of 48 sites
SCF iter   1: F=-376461.946400 eV  dr2=4.04e3  M=0.356 μB ∫|m|=0.387 μB
SCF iter   2: F=-380229.397101 eV  dr2=2.50e2  M=0.239 μB ∫|m|=0.312 μB
SCF iter  20: F=-380462.851333 eV  dr2=2.36e-5  M=0.243 μB ∫|m|=0.442 μB
SCF iter  38: F=-380462.851354 eV  dr2=1.89e-9  M=0.252 μB ∫|m|=0.471 μB
SCF converged after 38 iterations
Magnetization: 0.2522 μB (414.1261 up, 413.8739 down)
Absolute magnetization: 0.4709 μB (∫|ρ↑−ρ↓|, with the PAW one-centre terms)
E sigma→0 (E₀):  -380462.749041 eV

Fixed total moments in r²SCAN, polymorph F2 (state F2-445). The parallel start kept small moments, so its end isn't the state with M = 0
M (μB a cell)  E (eV)         above that end (meV a cell)
1.2            -380462.74995  -0.87
2.4            -380462.74563  3.45
4.8            -380462.70087  48.21
9.6            -380462.45265  296.43
19.2           -380461.56849  1180.59
